# More states and competing phases in DFT: CsAl3HgH12

DFT here is VASP in r²SCAN+rVV10.

S81, as DFT relaxed it:
P-1; a 5.854, b 7.941, c 9.297, α 72.8, β 78.6, γ 87.3
Cs 2i 0.347 0.824 0.439
Al 2i 0.537 0.437 0.880
Al 1c 0.000 0.500 0.000
Al 2i 0.957 0.067 0.120
Al 1d 0.500 0.000 0.000
Hg 2i 0.115 0.390 0.644
H 2i 0.576 0.501 0.691
H 2i 0.805 0.749 0.622
H 2i 0.260 0.065 0.111
H 2i 0.855 0.805 0.661
H 2i 0.504 0.640 0.918
H 2i 0.834 0.454 0.882
H 2i 0.550 0.214 0.881
H 2i 0.235 0.425 0.900
H 2i 0.660 0.044 0.121
H 2i 0.097 0.010 0.689
H 2i 0.007 0.139 0.919
H 2i 0.059 0.715 0.877
Cs has 13 H at 3.02–3.42 Å; Al has 6 H at 1.65–1.77 Å; Hg has 7 H at 2.65–3.17 Å; H–H contacts of 0.75 Å.

The relaxation of S81 on the coarser k-mesh, printed by the script:
step   energy/eV  volume/Å³  force/(eV/Å)  pressure/GPa  cycles
   1  -275.50005    420.003        0.1036         0.354       8
   2  -275.48824    411.651        0.1047          0.75      11
   3   -275.5163     420.09        0.1166        -0.122      11
   4  -275.49819    420.227        0.4789        -0.469      10
   5  -275.52517    419.307        0.1893        -0.201      10
   6  -275.53436    417.445        0.0374        -0.254      12
   7  -275.54294    415.141        0.0758        -0.219      11
   8  -275.54862    412.432        0.1341        -0.145      11
   9  -275.55538    409.306        0.0722        -0.084      11
  10   -275.5653    406.182        0.0589        -0.034      11
  11  -275.56837    405.323        0.3029        -0.141      12
  12  -275.57187    406.201        0.0586         -0.13      11
  13  -275.57278    405.597        0.0508        -0.167       9
  14  -275.57333    404.664        0.0581        -0.133      11
  15  -275.57351    404.361        0.0541        -0.133      11
  16  -275.57378    404.609        0.0266        -0.125      11

VASP's OSZICAR for S81, on the final 4×3×3 k-mesh:
       N       E                     dE             d eps       ncg     rms          rms(c)
DAV:   1    -0.275587894739E+03   -0.27559E+03   -0.32181E+00  3928   0.900E+00    0.396E+00
DAV:   2    -0.275576681817E+03    0.11213E-01   -0.23088E-01  5544   0.258E+00    0.323E+00
DAV:   3    -0.275573700477E+03    0.29813E-02   -0.73938E-02  5288   0.163E+00    0.669E-01
DAV:   4    -0.275572584461E+03    0.11160E-02   -0.16936E-02  5168   0.963E-01    0.569E-01
DAV:   5    -0.275573141280E+03   -0.55682E-03   -0.18996E-03  5280   0.220E-01    0.108E-01
DAV:   6    -0.275573005545E+03    0.13574E-03   -0.67008E-04  5304   0.209E-01    0.114E-01
DAV:   7    -0.275573080470E+03   -0.74926E-04   -0.48587E-05  4488   0.401E-02    0.160E-02
DAV:   8    -0.275573067686E+03    0.12784E-04   -0.64563E-06  2488   0.190E-02    0.188E-02
DAV:   9    -0.275573074190E+03   -0.65037E-05   -0.44470E-06  2336   0.116E-02
   1 F= -.27557307E+03 E0= -.27557307E+03  d E =-.103866E-11

S2, as DFT relaxed it:
Pm; a 7.875, b 5.797, c 9.322, α 90.0, β 99.0, γ 90.0
Cs 1a 0.015 0.000 0.538
Cs 1b 0.530 0.500 0.540
Al 1b 0.190 0.500 0.805
Al 1a 0.944 0.000 0.033
Al 1a 0.319 0.000 0.918
Al 1a 0.689 0.000 0.807
Al 1b 0.445 0.500 0.033
Al 1b 0.818 0.500 0.921
Hg 1a 0.347 0.000 0.304
Hg 1b 0.124 0.500 0.281
H 1b 0.415 0.500 0.840
H 2c 0.684 0.256 0.289
H 1b 0.172 0.500 0.625
H 1a 0.973 0.000 0.211
H 2c 0.199 0.200 0.810
H 1a 0.467 0.000 0.797
H 2c 0.938 0.299 0.022
H 1a 0.165 0.000 0.031
H 1b 0.218 0.500 0.993
H 2c 0.776 0.236 0.281
H 1a 0.914 0.000 0.840
H 2c 0.699 0.300 0.812
H 1b 0.456 0.500 0.210
H 1a 0.669 0.000 0.626
H 1b 0.966 0.500 0.797
H 2c 0.436 0.799 0.022
H 1b 0.665 0.500 0.035
H 1a 0.719 0.000 0.996
Cs has 9 or 11 H at 2.91–3.53 Å; Al has 6 H at 1.64–1.78 Å; Hg has 8 or 9 H at 2.72–3.18 Å; H–H contacts of 0.75 Å.

The relaxation of S2 on the coarser k-mesh, printed by the script:
step   energy/eV  volume/Å³  force/(eV/Å)  pressure/GPa  cycles
   1  -275.75358    417.211        0.0947         0.456       9
   2  -275.75261    425.608        0.0944         0.021       9
   3  -275.76368    421.115         0.096        -0.065      13
   4  -275.76443    423.135        0.0543         -0.29      13
   5  -275.76799    421.958        0.0604        -0.146      12
   6  -275.76726    421.081        0.0565         -0.05      12
   7  -275.76905    421.377        0.0177        -0.104      10
   8    -275.858    421.377        0.0912        -0.188      10
   9  -275.84649    413.002        0.1133         0.276      10
  10  -275.86459     419.56        0.0428        -0.032      13
  11  -275.86628    420.307         0.031        -0.119      12

VASP's OSZICAR for S2, on the final 4×3×3 k-mesh:
       N       E                     dE             d eps       ncg     rms          rms(c)
DAV:   1    -0.275891015551E+03   -0.27589E+03   -0.32565E+00  3184   0.912E+00    0.395E+00
DAV:   2    -0.275876010411E+03    0.15005E-01   -0.26600E-01  4336   0.265E+00    0.318E+00
DAV:   3    -0.275867011792E+03    0.89986E-02   -0.94783E-02  4152   0.204E+00    0.561E-01
DAV:   4    -0.275865918250E+03    0.10935E-02   -0.29464E-02  3936   0.111E+00    0.588E-01
DAV:   5    -0.275866127816E+03   -0.20957E-03   -0.24237E-03  4272   0.231E-01    0.250E-01
DAV:   6    -0.275866194884E+03   -0.67068E-04   -0.55485E-04  4344   0.174E-01    0.174E-01
DAV:   7    -0.275866306061E+03   -0.11118E-03   -0.10566E-04  3352   0.557E-02    0.397E-02
DAV:   8    -0.275866281200E+03    0.24861E-04   -0.31121E-05  3168   0.339E-02    0.204E-02
DAV:   9    -0.275866278104E+03    0.30960E-05   -0.11371E-05  2264   0.167E-02
   1 F= -.27586628E+03 E0= -.27586628E+03  d E =-.232074-105

S69, as DFT relaxed it:
P-1; a 5.863, b 7.917, c 8.928, α 81.3, β 81.9, γ 87.3
Cs 2i 0.320 0.292 0.560
Al 2i 0.723 0.128 0.118
Al 2i 0.245 0.252 0.998
Al 2i 0.237 0.622 0.121
Hg 2i 0.183 0.964 0.353
H 2i 0.710 0.352 0.079
H 2i 0.063 0.611 0.659
H 2i 0.668 0.105 0.307
H 2i 0.432 0.127 0.098
H 2i 0.020 0.147 0.113
H 2i 0.243 0.402 0.120
H 2i 0.256 0.095 0.878
H 2i 0.778 0.154 0.917
H 2i 0.133 0.688 0.628
H 2i 0.195 0.598 0.312
H 2i 0.939 0.628 0.113
H 2i 0.534 0.642 0.123
Cs has 13 H at 3.00–3.40 Å; Al has 6 H at 1.65–1.76 Å; Hg has 6 H at 2.66–3.06 Å; H–H contacts of 0.75 Å.

The relaxation of S69 on the coarser k-mesh, printed by the script:
step   energy/eV  volume/Å³  force/(eV/Å)  pressure/GPa  cycles
   1  -275.44176    421.022        0.1048         0.421       8
   2  -275.42876    412.648        0.1063         0.823      11
   3  -275.46488    421.446        0.0707        -0.085      12
   4  -275.46627    421.539        0.0633        -0.352      11
   5  -275.47624    420.269        0.2013         -0.28      11
   6  -275.49117    418.424        0.0763        -0.052      13
   7  -275.50535    415.822        0.0834        -0.056      11
   8  -275.51569    412.895        0.1015        -0.023      12
   9   -275.5319    409.459        0.0774        -0.059      11
  10  -275.53521    405.159        0.0447        -0.046      11
  11  -275.54031    406.816        0.0389        -0.141      12
  12    -275.542    407.039        0.0773        -0.127      21
  13  -275.54301    405.888        0.1371         -0.18       9
  14  -275.54145    404.311         0.118        -0.046      11
  15  -275.54407    405.395        0.0273        -0.112      12

VASP's OSZICAR for S69, on the final 4×3×3 k-mesh:
       N       E                     dE             d eps       ncg     rms          rms(c)
DAV:   1    -0.275607814836E+03   -0.27561E+03   -0.32249E+00  3996   0.902E+00    0.395E+00
DAV:   2    -0.275595651446E+03    0.12163E-01   -0.22577E-01  5496   0.260E+00    0.320E+00
DAV:   3    -0.275592925747E+03    0.27257E-02   -0.75560E-02  5236   0.164E+00    0.667E-01
DAV:   4    -0.275591801498E+03    0.11242E-02   -0.17594E-02  5176   0.985E-01    0.578E-01
DAV:   5    -0.275592381388E+03   -0.57989E-03   -0.18667E-03  5288   0.214E-01    0.103E-01
DAV:   6    -0.275592244223E+03    0.13717E-03   -0.69589E-04  5272   0.214E-01    0.116E-01
DAV:   7    -0.275592323178E+03   -0.78955E-04   -0.52923E-05  4472   0.409E-02    0.183E-02
DAV:   8    -0.275592312250E+03    0.10927E-04   -0.65156E-06  2472   0.197E-02    0.201E-02
DAV:   9    -0.275592320890E+03   -0.86395E-05   -0.48785E-06  2344   0.123E-02
   1 F= -.27559232E+03 E0= -.27559232E+03  d E =-.504883E-46

CsAl3H10, as DFT relaxed it:
C2/m; a 7.835, b 5.784, c 8.038, α 90.0, β 116.4, γ 90.0
Cs 2c 0.000 0.000 0.500
Al 4i 0.459 0.000 0.145
Al 2a 0.000 0.000 0.000
H 8j 0.460 0.700 0.134
H 4i 0.259 0.500 0.846
H 4i 0.919 0.500 0.628
H 4i 0.842 0.500 0.902
Cs has 12 H at 2.97–3.23 Å; Al has 6 H at 1.64–1.76 Å.

The relaxation of CsAl3H10 on the coarser k-mesh, printed by the script:
step  energy/eV  volume/Å³  force/(eV/Å)  pressure/GPa  cycles
   1  -82.98574    161.086        0.0803         0.625      15
   2  -82.98699    164.327        0.0823         0.155       9
   3  -82.99152    163.174        0.0032        -0.134       9

VASP's OSZICAR for CsAl3H10, on the final 5×5×3 k-mesh:
       N       E                     dE             d eps       ncg     rms          rms(c)
DAV:   1    -0.829940306253E+02   -0.82994E+02   -0.12956E+00  2880   0.495E+00    0.300E+00
DAV:   2    -0.829934195542E+02    0.61107E-03   -0.62913E-02  3464   0.120E+00    0.219E+00
DAV:   3    -0.829928705456E+02    0.54901E-03   -0.27275E-02  3028   0.728E-01    0.578E-01
DAV:   4    -0.829917625789E+02    0.11080E-02   -0.57779E-03  3024   0.308E-01    0.304E-01
DAV:   5    -0.829918210081E+02   -0.58429E-04   -0.32139E-04  3956   0.768E-02    0.335E-01
DAV:   6    -0.829918570060E+02   -0.35998E-04   -0.87140E-06  3276   0.122E-02    0.263E-01
DAV:   7    -0.829921034783E+02   -0.24647E-03   -0.23144E-05  3060   0.275E-02    0.350E-01
DAV:   8    -0.829920396738E+02    0.63804E-04   -0.80259E-06  3292   0.130E-02    0.186E-01
DAV:   9    -0.829920282039E+02    0.11470E-04   -0.25098E-06  1756   0.671E-03    0.157E-01
DAV:  10    -0.829920158430E+02    0.12361E-04   -0.41846E-07  1720   0.426E-03    0.123E-01
DAV:  11    -0.829919718788E+02    0.43964E-04   -0.25394E-06  2756   0.923E-03    0.529E-03
DAV:  12    -0.829919692102E+02    0.26686E-05   -0.13898E-06  1688   0.529E-03
   1 F= -.82991969E+02 E0= -.82991969E+02  d E =-.788658E-11

CsAl3H12, as DFT relaxed it:
P1; a 4.845, b 4.947, c 7.817, α 88.5, β 80.4, γ 73.0
Cs 0.419 0.931 0.292
Al 0.104 0.756 0.893
Al 0.533 0.149 0.760
Al 0.961 0.538 0.624
H 0.331 0.972 0.899
H 0.394 0.446 0.889
H 0.044 0.539 0.412
H 0.025 0.758 0.104
H 0.805 0.053 0.881
H 0.885 0.548 0.850
H 0.180 0.750 0.666
H 0.833 0.345 0.218
H 0.261 0.242 0.637
H 0.673 0.851 0.628
H 0.814 0.298 0.131
H 0.736 0.322 0.616
Cs has 15 H at 2.91–3.38 Å; Al has 6 H at 1.63–1.76 Å; H–H contacts of 0.75 Å.

The relaxation of CsAl3H12 on the coarser k-mesh, printed by the script:
step  energy/eV  volume/Å³  force/(eV/Å)  pressure/GPa  cycles
   1  -89.66955    174.631        0.0896         0.532      17
   2  -89.67013    178.145        0.0949         0.069       9
   3  -89.67603    176.639        0.0076        -0.154       8

VASP's OSZICAR for CsAl3H12, on the final 5×5×3 k-mesh:
       N       E                     dE             d eps       ncg     rms          rms(c)
DAV:   1    -0.896800565749E+02   -0.89680E+02   -0.13472E+00  2880   0.537E+00    0.299E+00
DAV:   2    -0.896793133904E+02    0.74318E-03   -0.71916E-02  3464   0.131E+00    0.219E+00
DAV:   3    -0.896782228934E+02    0.10905E-02   -0.26185E-02  3124   0.803E-01    0.547E-01
DAV:   4    -0.896773870054E+02    0.83589E-03   -0.67614E-03  3048   0.362E-01    0.304E-01
DAV:   5    -0.896774503332E+02   -0.63328E-04   -0.39452E-04  4108   0.891E-02    0.354E-01
DAV:   6    -0.896774624049E+02   -0.12072E-04   -0.61147E-06  2764   0.105E-02    0.330E-01
DAV:   7    -0.896779220304E+02   -0.45963E-03   -0.68433E-05  3112   0.521E-02    0.664E-01
DAV:   8    -0.896777998405E+02    0.12219E-03   -0.38784E-05  3204   0.434E-02    0.514E-01
DAV:   9    -0.896777257415E+02    0.74099E-04   -0.28210E-05  3408   0.232E-02    0.339E-01
DAV:  10    -0.896777156927E+02    0.10049E-04   -0.44733E-06  1844   0.993E-03    0.318E-01
DAV:  11    -0.896776127630E+02    0.10293E-03   -0.83910E-06  3308   0.191E-02    0.662E-02
DAV:  12    -0.896775907791E+02    0.21984E-04   -0.75323E-06  2264   0.120E-02    0.102E-02
DAV:  13    -0.896775992390E+02   -0.84599E-05   -0.64157E-07  1660   0.460E-03    0.318E-02
DAV:  14    -0.896775956217E+02    0.36172E-05   -0.87894E-08  1576   0.225E-03
   1 F= -.89677596E+02 E0= -.89677596E+02  d E =-.932727E-25

CsAl3HgH10, as DFT relaxed it:
P-1; a 6.834, b 7.747, c 8.579, α 68.9, β 69.0, γ 82.7
Cs 2i 0.302 0.930 0.837
Al 2i 0.675 0.578 0.626
Al 2i 0.321 0.417 0.873
Al 2i 0.996 0.500 0.749
Hg 2i 0.853 0.067 0.657
H 2i 0.156 0.475 0.053
H 2i 0.106 0.305 0.868
H 2i 0.795 0.382 0.755
H 2i 0.490 0.420 0.661
H 2i 0.585 0.777 0.527
H 2i 0.403 0.218 0.978
H 2i 0.507 0.571 0.841
H 2i 0.199 0.612 0.749
H 2i 0.881 0.688 0.638
H 2i 0.847 0.532 0.443
Cs has 10 H at 2.88–3.42 Å; Al has 6 H at 1.62–1.82 Å; Hg has 4 H at 2.73–3.13 Å.

The relaxation of CsAl3HgH10 on the coarser k-mesh, printed by the script:
step   energy/eV  volume/Å³  force/(eV/Å)  pressure/GPa  cycles
   1    -261.866    392.515        0.0884         0.375      10
   2  -261.86419    400.412        0.0884         -0.07      11
   3  -261.87936    395.624        0.0207        -0.079      11

VASP's OSZICAR for CsAl3HgH10, on the final 4×3×3 k-mesh:
       N       E                     dE             d eps       ncg     rms          rms(c)
DAV:   1    -0.261876243026E+03   -0.26188E+03   -0.31983E+00  3680   0.950E+00    0.407E+00
DAV:   2    -0.261861446034E+03    0.14797E-01   -0.23353E-01  5088   0.279E+00    0.319E+00
DAV:   3    -0.261858915889E+03    0.25301E-02   -0.70683E-02  4768   0.152E+00    0.673E-01
DAV:   4    -0.261857827018E+03    0.10889E-02   -0.14620E-02  4632   0.907E-01    0.523E-01
DAV:   5    -0.261858273647E+03   -0.44663E-03   -0.88954E-04  4056   0.139E-01    0.126E-01
DAV:   6    -0.261858190763E+03    0.82884E-04   -0.23855E-04  4688   0.100E-01    0.981E-02
DAV:   7    -0.261858239104E+03   -0.48342E-04   -0.19233E-05  3520   0.240E-02    0.115E-02
DAV:   8    -0.261858231325E+03    0.77793E-05   -0.35685E-06  2280   0.143E-02
   1 F= -.26185823E+03 E0= -.26185823E+03  d E =-.586542E-90

CsAl4H13, as DFT relaxed it:
P1; a 4.844, b 4.857, c 10.149, α 97.8, β 99.7, γ 106.7
Cs 0.686 0.932 0.925
Al 0.629 0.566 0.460
Al 0.281 0.999 0.555
Al 0.321 0.513 0.166
Al 0.945 0.436 0.667
H 0.632 0.138 0.654
H 0.864 0.362 0.488
H 0.930 0.858 0.459
H 0.382 0.857 0.166
H 0.704 0.644 0.636
H 0.006 0.341 0.193
H 0.582 0.480 0.288
H 0.230 0.743 0.657
H 0.005 0.522 0.833
H 0.340 0.259 0.457
H 0.389 0.356 0.029
H 0.170 0.219 0.671
H 0.399 0.773 0.445
Cs has 11 H at 2.99–3.33 Å; Al has 4 or 6 H at 1.60–1.76 Å.

The relaxation of CsAl4H13 on the coarser k-mesh, printed by the script:
step  energy/eV  volume/Å³  force/(eV/Å)  pressure/GPa  cycles
   1  -99.65487    218.998         0.102         0.534      20
   2  -99.65442    223.404        0.1029         0.152       8
   3   -99.6619    221.119        0.0104        -0.124       8

VASP's OSZICAR for CsAl4H13, on the final 5×5×3 k-mesh:
       N       E                     dE             d eps       ncg     rms          rms(c)
DAV:   1    -0.996636674265E+02   -0.99664E+02   -0.15793E+00  3192   0.552E+00    0.332E+00
DAV:   2    -0.996652850758E+02   -0.16176E-02   -0.10645E-01  3704   0.143E+00    0.252E+00
DAV:   3    -0.996627098423E+02    0.25752E-02   -0.32744E-02  3424   0.897E-01    0.542E-01
DAV:   4    -0.996622776651E+02    0.43218E-03   -0.10187E-02  3592   0.417E-01    0.403E-01
DAV:   5    -0.996623577756E+02   -0.80111E-04   -0.59998E-04  4760   0.106E-01    0.512E-01
DAV:   6    -0.996623011416E+02    0.56634E-04   -0.10306E-05  3456   0.164E-02    0.582E-01
DAV:   7    -0.996620598773E+02    0.24126E-03   -0.77057E-04  3768   0.154E-01    0.216E+00
DAV:   8    -0.996621445818E+02   -0.84705E-04   -0.30456E-04  3528   0.749E-02    0.173E+00
DAV:   9    -0.996623807736E+02   -0.23619E-03   -0.37777E-04  3592   0.108E-01    0.921E-02
DAV:  10    -0.996627288394E+02   -0.34807E-03   -0.56237E-04  3896   0.117E-01    0.136E+00
DAV:  11    -0.996626772518E+02    0.51588E-04   -0.18472E-04  3520   0.627E-02    0.105E+00
DAV:  12    -0.996625470934E+02    0.13016E-03   -0.47457E-05  3920   0.341E-02    0.534E-01
DAV:  13    -0.996624677737E+02    0.79320E-04   -0.40427E-05  4072   0.274E-02    0.249E-01
DAV:  14    -0.996624573473E+02    0.10426E-04   -0.75065E-06  2616   0.124E-02    0.217E-01
DAV:  15    -0.996624370992E+02    0.20248E-04   -0.11823E-06  1920   0.621E-03    0.140E-01
DAV:  16    -0.996623942915E+02    0.42808E-04   -0.26251E-06  2728   0.852E-03    0.221E-02
DAV:  17    -0.996623884817E+02    0.58098E-05   -0.13792E-06  1752   0.567E-03    0.410E-02
DAV:  18    -0.996623935047E+02   -0.50230E-05   -0.28295E-07  1712   0.409E-03
   1 F= -.99662394E+02 E0= -.99662394E+02  d E =-.121255E-16

HgH2, as DFT relaxed it:
P1; a 3.535, b 4.959, c 32.984, α 88.3, β 89.7, γ 89.2
Hg 0.844 0.127 0.213
Hg 0.836 0.682 0.784
Hg 0.336 0.182 0.785
Hg 0.525 0.853 0.126
Hg 0.476 0.329 0.959
Hg 0.976 0.829 0.960
Hg 0.026 0.354 0.125
Hg 0.613 0.468 0.872
Hg 0.112 0.968 0.872
Hg 0.344 0.627 0.213
Hg 0.246 0.081 0.042
Hg 0.746 0.581 0.042
H 0.271 0.600 0.388
H 0.265 0.635 0.543
H 0.771 0.190 0.378
H 0.764 0.216 0.544
H 0.901 0.193 0.684
H 0.399 0.730 0.682
H 0.915 0.118 0.538
H 0.903 0.662 0.620
H 0.768 0.227 0.701
H 0.399 0.067 0.300
H 0.900 0.103 0.390
H 0.405 0.703 0.529
H 0.790 0.575 0.298
H 0.760 0.645 0.453
H 0.895 0.636 0.315
H 0.404 0.141 0.457
H 0.259 0.169 0.611
H 0.764 0.741 0.607
H 0.260 0.228 0.467
H 0.269 0.694 0.699
H 0.405 0.235 0.623
H 0.396 0.692 0.376
H 0.280 0.144 0.314
H 0.905 0.725 0.463
Hg has 0 to 6 H at 3.16–3.88 Å; H–H contacts of 0.74–0.75 Å. Such a cell may have separated into a metal and H2, so its energy needn't be one phase's.

The relaxation of HgH2 on the coarser k-mesh, printed by the script:
step   energy/eV  volume/Å³  force/(eV/Å)  pressure/GPa  cycles
   1  -665.25753    583.638        0.1143         1.069      13
   2  -665.27908    595.371        0.1253         0.771      15
   3  -665.34787    596.068        0.0971         0.527      14
   4  -665.38846    593.699         0.066         0.279      19
   5  -665.40499    588.735         0.039         0.282      16
   6  -665.42151    592.285        0.0767        -0.009      15
   7  -665.42459    592.312        0.1433         0.026      14
   8  -665.42868    594.321        0.0875        -0.118      14
   9  -665.43214    591.617        0.1197        -0.114      15
  10  -665.43381      586.7        0.2365        -0.076      13
  11  -665.43572    583.208        0.2677          0.09      13
  12  -665.44069    585.135        0.1391         0.013      14
  13  -665.43977    585.771        0.3818        -0.117      13
  14  -665.43695    583.279        0.3713        -0.144      19
  15  -665.43834    575.833        0.2758         0.131      17
  16  -665.43827    574.485        0.3381         0.021      14
  17  -665.44104    577.108        0.2987         0.048      14
  18  -665.44644    576.993        0.1626         0.017      14
  19  -665.44864    578.571        0.1341         0.008      14
  20  -665.44936    579.718        0.1071          0.01      15
  21  -665.45032    580.013        0.0884        -0.007      14
  22  -665.44822    579.393        0.2039        -0.085      16
  23  -665.45002     577.72        0.0774        -0.027      14
  24  -665.44471    578.508        0.3658         0.029      20
  25  -665.44969     578.03        0.1448        -0.025      15
  26  -665.45069    577.567        0.0886        -0.026      13
  27  -665.44926     576.97        0.1806        -0.004      15
  28  -665.45037    576.775        0.0742         0.096      16
  29  -665.44974    579.519         0.222        -0.024      16
  30  -665.45102    579.285        0.0553        -0.109      13
  31  -665.44329    574.466        0.3735         0.025      14
  32  -665.45054    576.822        0.1387         0.092      13
  33   -665.4511    577.709        0.0881        -0.032      16
  34  -665.45142    578.057        0.0736        -0.026      14
  35  -665.45146    577.922        0.0359        -0.019      16

VASP's OSZICAR for HgH2, on the final 9×7×1 k-mesh:
       N       E                     dE             d eps       ncg     rms          rms(c)
DAV:   1    -0.666341511972E+03   -0.66634E+03   -0.85023E+00 14616   0.218E+01    0.135E+01
DAV:   2    -0.671719500710E+03   -0.53780E+01   -0.57910E+01 19840   0.356E+01    0.403E+01
DAV:   3    -0.665252090703E+03    0.64674E+01   -0.39872E+01 19592   0.147E+01    0.534E+00
DAV:   4    -0.665447381876E+03   -0.19529E+00   -0.66095E-01 16528   0.428E+00    0.330E+00
DAV:   5    -0.665452992950E+03   -0.56111E-02   -0.12580E-01 15976   0.249E+00    0.278E+00
DAV:   6    -0.665444007755E+03    0.89852E-02   -0.18087E-02 17296   0.113E+00    0.195E+00
DAV:   7    -0.665433102158E+03    0.10906E-01   -0.64345E-02 20016   0.146E+00    0.494E-01
DAV:   8    -0.665434144795E+03   -0.10426E-02   -0.84537E-03 15048   0.423E-01    0.399E-01
DAV:   9    -0.665434092730E+03    0.52065E-04   -0.70767E-04 16832   0.210E-01    0.371E-01
DAV:  10    -0.665433935891E+03    0.15684E-03   -0.12230E-03 15808   0.280E-01    0.145E-01
DAV:  11    -0.665433744619E+03    0.19127E-03   -0.47794E-04 16568   0.165E-01    0.955E-02
DAV:  12    -0.665433741606E+03    0.30135E-05   -0.12430E-04 13288   0.652E-02    0.671E-02
DAV:  13    -0.665433737283E+03    0.43233E-05   -0.22361E-05  8016   0.558E-02
   1 F= -.66543374E+03 E0= -.66542419E+03  d E =-.191013E-01

CsHgH3, as DFT relaxed it:
P1; a 5.432, b 5.536, c 14.019, α 88.9, β 89.7, γ 89.7
Cs 0.228 0.198 0.346
Cs 0.716 0.659 0.705
Cs 0.730 0.516 0.143
Cs 0.235 0.332 0.914
Hg 0.724 0.686 0.424
Hg 0.725 0.180 0.524
Hg 0.223 0.191 0.619
Hg 0.221 0.693 0.525
H 0.735 0.101 0.849
H 0.458 0.799 0.987
H 0.952 0.047 0.067
H 0.857 0.989 0.036
H 0.360 0.857 0.019
H 0.206 0.891 0.780
H 0.739 0.979 0.874
H 0.738 0.586 0.925
H 0.235 0.876 0.177
H 0.229 0.754 0.202
H 0.187 0.825 0.828
H 0.235 0.266 0.128
Cs has 3 to 16 H at 2.97–3.47 Å; Hg has 1 to 4 H at 2.78–5.02 Å; H–H contacts of 0.76 Å.

The relaxation of CsHgH3 on the coarser k-mesh, printed by the script:
step   energy/eV  volume/Å³  force/(eV/Å)  pressure/GPa  cycles
   1  -343.03302    420.702        0.1474         0.199       8
   2  -343.02928    429.171        0.1368         0.004      12
   3  -343.04734    422.111        0.0832        -0.034      11
   4  -343.04627    422.656        0.1263        -0.105      12
   5   -343.0482    422.467        0.1221        -0.036      12
   6  -343.04788    421.895        0.1519        -0.056      11
   7  -343.04793    421.898        0.2231         -0.07      12
   8  -343.05048      421.5         0.088        -0.023      11
   9   -343.0518    421.339        0.2083        -0.031      11
  10  -343.04888    421.671        0.2415        -0.023      11
  11  -343.05121    421.993        0.0928        -0.059      11
  12  -343.05221    421.701        0.1693        -0.028      13
  13   -343.0537    421.418        0.0353        -0.059      12
  14  -343.05356    420.386        0.1301        -0.029      12
  15  -343.05416    420.734        0.0556         0.054      11
  16  -343.03222    420.568        0.6546        -0.146      12
  17  -343.05323    419.966        0.0406         0.002      12
  18  -343.05395    420.542         0.144        -0.058      12
  19  -343.05469    421.318        0.1057         -0.04      12
  20  -343.05493    421.417        0.0191         0.035      12
  21  -343.05413    423.037        0.1029        -0.054      11
  22  -343.05528    422.679        0.0643        -0.093      13
  23  -343.05552     422.14        0.0285         -0.07      13
  24  -343.05594    421.655        0.0299        -0.078      12
  25  -343.05586    419.557        0.1465         -0.03      11
  26  -343.05643    420.396        0.0293        -0.009      12
  27  -343.05644    420.397        0.1257        -0.038      11
  28  -343.05683    420.601        0.0446         0.013      11
  29   -343.0546    423.112        0.2857        -0.116      11
  30  -343.05689    421.995        0.0318        -0.064      11
  31  -343.05692    421.817        0.0449        -0.033      12
  32  -343.05692    421.817        0.0445        -0.047       9
  33  -343.05103    413.437        0.0431         0.176      11
  34  -343.05706    421.508        0.0276        -0.047      10
  35  -343.05717    421.431        0.0073        -0.019      11

VASP's OSZICAR for CsHgH3, on the final 6×6×3 k-mesh:
       N       E                     dE             d eps       ncg     rms          rms(c)
DAV:   1    -0.343169493007E+03   -0.34317E+03   -0.23790E+00 11259   0.996E+00    0.415E+00
DAV:   2    -0.343155920903E+03    0.13572E-01   -0.16553E-01 14688   0.255E+00    0.264E+00
DAV:   3    -0.343150385485E+03    0.55354E-02   -0.43686E-02 14319   0.102E+00    0.488E-01
DAV:   4    -0.343150322573E+03    0.62912E-04   -0.77618E-03 14454   0.564E-01    0.321E-01
DAV:   5    -0.343150411301E+03   -0.88728E-04   -0.58909E-04 15408   0.156E-01    0.132E-01
DAV:   6    -0.343150445514E+03   -0.34213E-04   -0.62230E-05 13140   0.513E-02    0.511E-02
DAV:   7    -0.343150452416E+03   -0.69019E-05   -0.67411E-06  9036   0.206E-02    0.167E-02
DAV:   8    -0.343150452692E+03   -0.27599E-06   -0.35750E-06  6921   0.132E-02
   1 F= -.34315045E+03 E0= -.34313706E+03  d E =-.267847E-01

Cs2HgH4, as DFT relaxed it:
Pnma; a 8.757, b 6.455, c 11.219, α 90.0, β 90.0, γ 90.0
Cs 4c 0.337 0.750 0.907
Cs 4c 0.022 0.750 0.187
Hg 4c 0.258 0.750 0.582
H 8d 0.179 0.977 0.654
H 4c 0.461 0.750 0.597
H 4c 0.692 0.750 0.070
Cs has 9 or 11 H at 3.07–3.64 Å; Hg has 4 H at 1.79–1.81 Å.

The relaxation of Cs2HgH4 on the coarser k-mesh, printed by the script:
step   energy/eV  volume/Å³  force/(eV/Å)  pressure/GPa  cycles
   1  -465.75674    646.676        0.1425         -0.58       9
   2  -465.76865    633.826        0.1426        -0.286      12
   3   -465.8038    634.174        0.0147        -0.045      11

VASP's OSZICAR for Cs2HgH4, on the final 4×3×2 k-mesh:
       N       E                     dE             d eps       ncg     rms          rms(c)
DAV:   1    -0.465860954557E+03   -0.46586E+03   -0.41419E+00  3232   0.101E+01    0.921E+00
DAV:   2    -0.465816228511E+03    0.44726E-01   -0.28836E-01  4456   0.323E+00    0.481E+00
DAV:   3    -0.465801217576E+03    0.15011E-01   -0.10618E-01  4064   0.122E+00    0.116E+00
DAV:   4    -0.465801030340E+03    0.18724E-03   -0.18873E-02  4200   0.882E-01    0.648E-01
DAV:   5    -0.465801528121E+03   -0.49778E-03   -0.24281E-03  4000   0.178E-01    0.463E-01
DAV:   6    -0.465801386177E+03    0.14194E-03   -0.56217E-04  4544   0.156E-01    0.168E-01
DAV:   7    -0.465801414610E+03   -0.28433E-04   -0.19641E-04  3424   0.519E-02    0.204E-01
DAV:   8    -0.465801415355E+03   -0.74544E-06   -0.22939E-05  2864   0.323E-02
   1 F= -.46580142E+03 E0= -.46580142E+03  d E =-.645350E-19
